# Tests for magnetic moments: HgXe2F6

The nominal charges in HgXe2F6 are Hg +2, Xe +2 and F -1.

Our DFT code, spin-polarised r²SCAN, polymorph S53, seeded moments: parallel (some lines and columns)
Crystal: 36 atoms, lattice volume = 677.938 Å³
Starting moments: Σ|m| = 36 μB on 36 of 36 sites
SCF iter   1: F=-117971.123591 eV  dr2=8.30e1  M=1.230 μB ∫|m|=5.388 μB
SCF iter   2: F=-118007.204159 eV  dr2=2.31e1  M=0.000 μB ∫|m|=3.795 μB
SCF iter   9: F=-118018.269356 eV  dr2=4.82e-4  M=0.000 μB ∫|m|=0.247 μB
SCF iter  17: F=-118018.271614 eV  dr2=1.34e-10  M=0.000 μB ∫|m|=0.000 μB
SCF converged after 17 iterations
Magnetization: 0.0000 μB (156.0000 up, 156.0000 down)
Absolute magnetization: 0.0000 μB (∫|ρ↑−ρ↓|, with the PAW one-centre terms)
E sigma→0 (E₀):  -118018.271614 eV

Our DFT code, spin-polarised r²SCAN, polymorph S53, seeded moments: opposed 1 (some lines and columns)
Crystal: 36 atoms, lattice volume = 677.938 Å³
Starting moments: Σ|m| = 36 μB on 36 of 36 sites
SCF iter   1: F=-117971.519448 eV  dr2=8.19e1  M=-0.266 μB ∫|m|=7.134 μB
SCF iter   2: F=-118003.448220 eV  dr2=2.87e1  M=0.000 μB ∫|m|=5.416 μB
SCF iter  11: F=-118018.271203 eV  dr2=1.35e-4  M=0.000 μB ∫|m|=0.074 μB
SCF iter  20: F=-118018.271614 eV  dr2=8.10e-12  M=0.000 μB ∫|m|=0.000 μB
SCF converged after 20 iterations
Magnetization: 0.0000 μB (156.0000 up, 156.0000 down)
Absolute magnetization: 0.0000 μB (∫|ρ↑−ρ↓|, with the PAW one-centre terms)
E sigma→0 (E₀):  -118018.271614 eV

Our DFT code, spin-polarised r²SCAN, polymorph S53, seeded moments: opposed 2 (some lines and columns)
Crystal: 36 atoms, lattice volume = 677.938 Å³
Starting moments: Σ|m| = 36 μB on 36 of 36 sites
SCF iter   1: F=-117970.945218 eV  dr2=8.26e1  M=-0.000 μB ∫|m|=6.963 μB
SCF iter   2: F=-118006.444092 eV  dr2=2.34e1  M=0.000 μB ∫|m|=5.117 μB
SCF iter  11: F=-118018.271340 eV  dr2=1.10e-4  M=0.000 μB ∫|m|=0.060 μB
SCF iter  20: F=-118018.271614 eV  dr2=8.14e-12  M=0.000 μB ∫|m|=0.000 μB
SCF converged after 20 iterations
Magnetization: 0.0000 μB (156.0000 up, 156.0000 down)
Absolute magnetization: 0.0000 μB (∫|ρ↑−ρ↓|, with the PAW one-centre terms)
E sigma→0 (E₀):  -118018.271614 eV

Our DFT code, spin-polarised r²SCAN, polymorph S12, seeded moments: parallel (some lines and columns)
Crystal: 54 atoms, lattice volume = 989.282 Å³
Starting moments: Σ|m| = 54 μB on 54 of 54 sites
SCF iter   1: F=-176962.814538 eV  dr2=1.15e2  M=0.509 μB ∫|m|=7.845 μB
SCF iter   2: F=-177009.214591 eV  dr2=3.46e1  M=0.444 μB ∫|m|=5.662 μB
SCF iter  10: F=-177027.801829 eV  dr2=7.42e-5  M=0.000 μB ∫|m|=0.178 μB
SCF iter  19: F=-177027.802555 eV  dr2=2.01e-11  M=0.000 μB ∫|m|=0.000 μB
SCF converged after 19 iterations
Magnetization: 0.0000 μB (234.0000 up, 234.0000 down)
Absolute magnetization: 0.0000 μB (∫|ρ↑−ρ↓|, with the PAW one-centre terms)
E sigma→0 (E₀):  -177027.802555 eV

Our DFT code, spin-polarised r²SCAN, polymorph S12, seeded moments: opposed 1 (some lines and columns)
Crystal: 54 atoms, lattice volume = 989.282 Å³
Starting moments: Σ|m| = 54 μB on 54 of 54 sites
SCF iter   1: F=-176959.697486 eV  dr2=1.17e2  M=-0.194 μB ∫|m|=10.634 μB
SCF iter   2: F=-177010.029189 eV  dr2=3.39e1  M=0.000 μB ∫|m|=7.959 μB
SCF iter  11: F=-177027.802432 eV  dr2=3.71e-5  M=0.000 μB ∫|m|=0.039 μB
SCF iter  20: F=-177027.802555 eV  dr2=4.27e-11  M=0.000 μB ∫|m|=0.000 μB
SCF converged after 20 iterations
Magnetization: 0.0000 μB (234.0000 up, 234.0000 down)
Absolute magnetization: 0.0000 μB (∫|ρ↑−ρ↓|, with the PAW one-centre terms)
E sigma→0 (E₀):  -177027.802555 eV

Our DFT code, spin-polarised r²SCAN, polymorph S12, seeded moments: opposed 2 (some lines and columns)
Crystal: 54 atoms, lattice volume = 989.282 Å³
Starting moments: Σ|m| = 54 μB on 54 of 54 sites
SCF iter   1: F=-176960.575405 eV  dr2=1.16e2  M=-0.218 μB ∫|m|=9.889 μB
SCF iter   2: F=-177010.943371 eV  dr2=3.30e1  M=-0.020 μB ∫|m|=7.273 μB
SCF iter  11: F=-177027.803853 eV  dr2=1.01e-3  M=0.000 μB ∫|m|=0.070 μB
SCF iter  20: F=-177027.802555 eV  dr2=9.74e-10  M=0.000 μB ∫|m|=0.000 μB
SCF converged after 20 iterations
Magnetization: 0.0000 μB (234.0000 up, 234.0000 down)
Absolute magnetization: 0.0001 μB (∫|ρ↑−ρ↓|, with the PAW one-centre terms)
E sigma→0 (E₀):  -177027.802555 eV

Our DFT code, spin-polarised r²SCAN, polymorph S2, seeded moments: parallel (some lines and columns)
Crystal: 54 atoms, lattice volume = 978.651 Å³
Starting moments: Σ|m| = 54 μB on 54 of 54 sites
SCF iter   1: F=-176965.258460 eV  dr2=1.12e2  M=0.582 μB ∫|m|=7.728 μB
SCF iter   2: F=-177014.632708 eV  dr2=2.92e1  M=0.000 μB ∫|m|=5.610 μB
SCF iter  10: F=-177028.114334 eV  dr2=5.14e-5  M=0.000 μB ∫|m|=0.132 μB
SCF iter  18: F=-177028.114743 eV  dr2=7.07e-11  M=0.000 μB ∫|m|=0.000 μB
SCF converged after 18 iterations
Magnetization: 0.0000 μB (234.0000 up, 234.0000 down)
Absolute magnetization: 0.0001 μB (∫|ρ↑−ρ↓|, with the PAW one-centre terms)
E sigma→0 (E₀):  -177028.114743 eV

Our DFT code, spin-polarised r²SCAN, polymorph S2, seeded moments: opposed 1 (some lines and columns)
Crystal: 54 atoms, lattice volume = 978.651 Å³
Starting moments: Σ|m| = 54 μB on 54 of 54 sites
SCF iter   1: F=-176962.169252 eV  dr2=1.13e2  M=-0.220 μB ∫|m|=10.950 μB
SCF iter   2: F=-177010.910439 eV  dr2=3.31e1  M=0.068 μB ∫|m|=8.143 μB
SCF iter  11: F=-177028.115913 eV  dr2=1.11e-3  M=0.000 μB ∫|m|=0.070 μB
SCF iter  21: F=-177028.114743 eV  dr2=2.32e-10  M=0.000 μB ∫|m|=0.000 μB
SCF converged after 21 iterations
Magnetization: 0.0000 μB (234.0000 up, 234.0000 down)
Absolute magnetization: 0.0000 μB (∫|ρ↑−ρ↓|, with the PAW one-centre terms)
E sigma→0 (E₀):  -177028.114743 eV

Our DFT code, spin-polarised r²SCAN, polymorph S2, seeded moments: opposed 2 (some lines and columns)
Crystal: 54 atoms, lattice volume = 978.651 Å³
Starting moments: Σ|m| = 54 μB on 54 of 54 sites
SCF iter   1: F=-176961.266591 eV  dr2=1.14e2  M=0.230 μB ∫|m|=10.614 μB
SCF iter   2: F=-177009.678913 eV  dr2=3.31e1  M=0.200 μB ∫|m|=7.892 μB
SCF iter  12: F=-177028.116138 eV  dr2=1.72e-3  M=0.000 μB ∫|m|=0.083 μB
SCF iter  22: F=-177028.114743 eV  dr2=1.01e-10  M=0.000 μB ∫|m|=0.000 μB
SCF converged after 22 iterations
Magnetization: 0.0000 μB (234.0000 up, 234.0000 down)
Absolute magnetization: 0.0000 μB (∫|ρ↑−ρ↓|, with the PAW one-centre terms)
E sigma→0 (E₀):  -177028.114743 eV

Our DFT code, spin-polarised r²SCAN, polymorph S3, seeded moments: parallel (some lines and columns)
Crystal: 54 atoms, lattice volume = 968.106 Å³
Starting moments: Σ|m| = 54 μB on 54 of 54 sites
SCF iter   1: F=-176964.051585 eV  dr2=1.13e2  M=0.666 μB ∫|m|=7.711 μB
SCF iter   2: F=-177014.317115 eV  dr2=2.95e1  M=0.001 μB ∫|m|=5.614 μB
SCF iter  10: F=-177028.014456 eV  dr2=4.29e-5  M=0.000 μB ∫|m|=0.136 μB
SCF iter  18: F=-177028.014887 eV  dr2=8.53e-11  M=0.000 μB ∫|m|=0.000 μB
SCF converged after 18 iterations
Magnetization: 0.0000 μB (234.0000 up, 234.0000 down)
Absolute magnetization: 0.0001 μB (∫|ρ↑−ρ↓|, with the PAW one-centre terms)
E sigma→0 (E₀):  -177028.014887 eV

Our DFT code, spin-polarised r²SCAN, polymorph S3, seeded moments: opposed 1 (some lines and columns)
Crystal: 54 atoms, lattice volume = 968.106 Å³
Starting moments: Σ|m| = 54 μB on 54 of 54 sites
SCF iter   1: F=-176962.288004 eV  dr2=1.13e2  M=0.190 μB ∫|m|=10.780 μB
SCF iter   2: F=-177008.699788 eV  dr2=3.57e1  M=0.001 μB ∫|m|=8.129 μB
SCF iter  11: F=-177028.015282 eV  dr2=8.34e-4  M=0.000 μB ∫|m|=0.073 μB
SCF iter  20: F=-177028.014887 eV  dr2=8.86e-10  M=0.000 μB ∫|m|=0.000 μB
SCF converged after 20 iterations
Magnetization: 0.0000 μB (234.0000 up, 234.0000 down)
Absolute magnetization: 0.0000 μB (∫|ρ↑−ρ↓|, with the PAW one-centre terms)
E sigma→0 (E₀):  -177028.014887 eV

Our DFT code, spin-polarised r²SCAN, polymorph S3, seeded moments: opposed 2 (some lines and columns)
Crystal: 54 atoms, lattice volume = 968.106 Å³
Starting moments: Σ|m| = 54 μB on 54 of 54 sites
SCF iter   1: F=-176962.283190 eV  dr2=1.13e2  M=0.101 μB ∫|m|=10.079 μB
SCF iter   2: F=-177007.781800 eV  dr2=3.73e1  M=-0.136 μB ∫|m|=7.427 μB
SCF iter  11: F=-177028.014594 eV  dr2=6.46e-5  M=0.000 μB ∫|m|=0.068 μB
SCF iter  20: F=-177028.014887 eV  dr2=5.77e-11  M=0.000 μB ∫|m|=0.000 μB
SCF converged after 20 iterations
Magnetization: 0.0000 μB (234.0000 up, 234.0000 down)
Absolute magnetization: 0.0000 μB (∫|ρ↑−ρ↓|, with the PAW one-centre terms)
E sigma→0 (E₀):  -177028.014887 eV

Our DFT code, spin-polarised r²SCAN, polymorph S4, seeded moments: parallel (some lines and columns)
Crystal: 36 atoms, lattice volume = 657.668 Å³
Starting moments: Σ|m| = 36 μB on 36 of 36 sites
SCF iter   1: F=-117977.077433 eV  dr2=7.44e1  M=0.444 μB ∫|m|=5.169 μB
SCF iter   2: F=-118009.528709 eV  dr2=1.97e1  M=0.000 μB ∫|m|=3.751 μB
SCF iter  10: F=-118018.653325 eV  dr2=4.62e-5  M=0.000 μB ∫|m|=0.068 μB
SCF iter  18: F=-118018.653503 eV  dr2=4.85e-11  M=0.000 μB ∫|m|=0.000 μB
SCF converged after 18 iterations
Magnetization: 0.0000 μB (156.0000 up, 156.0000 down)
Absolute magnetization: 0.0000 μB (∫|ρ↑−ρ↓|, with the PAW one-centre terms)
E sigma→0 (E₀):  -118018.653503 eV

Our DFT code, spin-polarised r²SCAN, polymorph S4, seeded moments: opposed 1 (some lines and columns)
Crystal: 36 atoms, lattice volume = 657.668 Å³
Starting moments: Σ|m| = 36 μB on 36 of 36 sites
SCF iter   1: F=-117974.979274 eV  dr2=7.56e1  M=-0.037 μB ∫|m|=7.192 μB
SCF iter   2: F=-118008.799888 eV  dr2=1.97e1  M=-0.000 μB ∫|m|=5.394 μB
SCF iter  11: F=-118018.653340 eV  dr2=6.21e-5  M=0.000 μB ∫|m|=0.037 μB
SCF iter  20: F=-118018.653503 eV  dr2=1.78e-11  M=0.000 μB ∫|m|=0.000 μB
SCF converged after 20 iterations
Magnetization: 0.0000 μB (156.0000 up, 156.0000 down)
Absolute magnetization: 0.0000 μB (∫|ρ↑−ρ↓|, with the PAW one-centre terms)
E sigma→0 (E₀):  -118018.653503 eV

Our DFT code, spin-polarised r²SCAN, polymorph S4, seeded moments: opposed 2 (some lines and columns)
Crystal: 36 atoms, lattice volume = 657.668 Å³
Starting moments: Σ|m| = 36 μB on 36 of 36 sites
SCF iter   1: F=-117974.054164 eV  dr2=7.66e1  M=0.109 μB ∫|m|=6.816 μB
SCF iter   2: F=-118008.857000 eV  dr2=1.97e1  M=0.000 μB ∫|m|=5.021 μB
SCF iter  11: F=-118018.653344 eV  dr2=4.48e-5  M=0.000 μB ∫|m|=0.044 μB
SCF iter  20: F=-118018.653503 eV  dr2=2.07e-11  M=0.000 μB ∫|m|=0.000 μB
SCF converged after 20 iterations
Magnetization: 0.0000 μB (156.0000 up, 156.0000 down)
Absolute magnetization: 0.0000 μB (∫|ρ↑−ρ↓|, with the PAW one-centre terms)
E sigma→0 (E₀):  -118018.653503 eV

Our DFT code, spin-polarised r²SCAN, polymorph S44, seeded moments: parallel (some lines and columns)
Crystal: 36 atoms, lattice volume = 668.584 Å³
Starting moments: Σ|m| = 36 μB on 36 of 36 sites
SCF iter   1: F=-117969.880516 eV  dr2=8.38e1  M=1.605 μB ∫|m|=5.503 μB
SCF iter   2: F=-118000.516732 eV  dr2=3.40e1  M=0.455 μB ∫|m|=3.883 μB
SCF iter   9: F=-118018.293776 eV  dr2=3.43e-4  M=0.000 μB ∫|m|=0.245 μB
SCF iter  17: F=-118018.296020 eV  dr2=2.08e-10  M=0.000 μB ∫|m|=0.000 μB
SCF converged after 17 iterations
Magnetization: 0.0000 μB (156.0000 up, 156.0000 down)
Absolute magnetization: 0.0000 μB (∫|ρ↑−ρ↓|, with the PAW one-centre terms)
E sigma→0 (E₀):  -118018.296020 eV

Our DFT code, spin-polarised r²SCAN, polymorph S44, seeded moments: opposed 1 (some lines and columns)
Crystal: 36 atoms, lattice volume = 668.584 Å³
Starting moments: Σ|m| = 36 μB on 36 of 36 sites
SCF iter   1: F=-117971.141225 eV  dr2=8.20e1  M=-0.293 μB ∫|m|=7.139 μB
SCF iter   2: F=-118003.263247 eV  dr2=2.92e1  M=0.000 μB ∫|m|=5.416 μB
SCF iter  11: F=-118018.295583 eV  dr2=1.32e-4  M=0.000 μB ∫|m|=0.077 μB
SCF iter  20: F=-118018.296020 eV  dr2=7.92e-12  M=0.000 μB ∫|m|=0.000 μB
SCF converged after 20 iterations
Magnetization: 0.0000 μB (156.0000 up, 156.0000 down)
Absolute magnetization: 0.0000 μB (∫|ρ↑−ρ↓|, with the PAW one-centre terms)
E sigma→0 (E₀):  -118018.296020 eV

Our DFT code, spin-polarised r²SCAN, polymorph S44, seeded moments: opposed 2 (some lines and columns)
Crystal: 36 atoms, lattice volume = 668.584 Å³
Starting moments: Σ|m| = 36 μB on 36 of 36 sites
SCF iter   1: F=-117971.052901 eV  dr2=8.22e1  M=0.500 μB ∫|m|=7.013 μB
SCF iter   2: F=-118006.557016 eV  dr2=2.32e1  M=0.000 μB ∫|m|=5.128 μB
SCF iter  11: F=-118018.295774 eV  dr2=1.03e-4  M=0.000 μB ∫|m|=0.052 μB
SCF iter  20: F=-118018.296020 eV  dr2=7.93e-12  M=0.000 μB ∫|m|=0.000 μB
SCF converged after 20 iterations
Magnetization: 0.0000 μB (156.0000 up, 156.0000 down)
Absolute magnetization: 0.0000 μB (∫|ρ↑−ρ↓|, with the PAW one-centre terms)
E sigma→0 (E₀):  -118018.296020 eV

Our DFT code, spin-polarised r²SCAN, polymorph S5, seeded moments: parallel (some lines and columns)
Crystal: 36 atoms, lattice volume = 658.567 Å³
Starting moments: Σ|m| = 36 μB on 36 of 36 sites
SCF iter   1: F=-117976.879143 eV  dr2=7.46e1  M=0.444 μB ∫|m|=5.169 μB
SCF iter   2: F=-118009.503514 eV  dr2=1.97e1  M=0.000 μB ∫|m|=3.751 μB
SCF iter  10: F=-118018.628197 eV  dr2=4.91e-5  M=0.000 μB ∫|m|=0.070 μB
SCF iter  18: F=-118018.628382 eV  dr2=4.90e-11  M=0.000 μB ∫|m|=0.000 μB
SCF converged after 18 iterations
Magnetization: 0.0000 μB (156.0000 up, 156.0000 down)
Absolute magnetization: 0.0000 μB (∫|ρ↑−ρ↓|, with the PAW one-centre terms)
E sigma→0 (E₀):  -118018.628382 eV

Our DFT code, spin-polarised r²SCAN, polymorph S5, seeded moments: opposed 1 (some lines and columns)
Crystal: 36 atoms, lattice volume = 658.567 Å³
Starting moments: Σ|m| = 36 μB on 36 of 36 sites
SCF iter   1: F=-117975.333033 eV  dr2=7.53e1  M=-0.160 μB ∫|m|=7.154 μB
SCF iter   2: F=-118008.833131 eV  dr2=1.97e1  M=0.000 μB ∫|m|=5.393 μB
SCF iter  11: F=-118018.628249 eV  dr2=5.47e-5  M=0.000 μB ∫|m|=0.034 μB
SCF iter  20: F=-118018.628382 eV  dr2=1.90e-11  M=0.000 μB ∫|m|=0.000 μB
SCF converged after 20 iterations
Magnetization: 0.0000 μB (156.0000 up, 156.0000 down)
Absolute magnetization: 0.0000 μB (∫|ρ↑−ρ↓|, with the PAW one-centre terms)
E sigma→0 (E₀):  -118018.628382 eV

Our DFT code, spin-polarised r²SCAN, polymorph S5, seeded moments: opposed 2 (some lines and columns)
Crystal: 36 atoms, lattice volume = 658.567 Å³
Starting moments: Σ|m| = 36 μB on 36 of 36 sites
SCF iter   1: F=-117974.222656 eV  dr2=7.64e1  M=-0.018 μB ∫|m|=7.038 μB
SCF iter   2: F=-118008.862812 eV  dr2=1.96e1  M=0.000 μB ∫|m|=5.252 μB
SCF iter  11: F=-118018.628144 eV  dr2=8.45e-5  M=0.000 μB ∫|m|=0.065 μB
SCF iter  20: F=-118018.628382 eV  dr2=2.24e-11  M=0.000 μB ∫|m|=0.000 μB
SCF converged after 20 iterations
Magnetization: 0.0000 μB (156.0000 up, 156.0000 down)
Absolute magnetization: 0.0000 μB (∫|ρ↑−ρ↓|, with the PAW one-centre terms)
E sigma→0 (E₀):  -118018.628382 eV

Our DFT code, spin-polarised r²SCAN, polymorph S6, seeded moments: parallel (some lines and columns)
Crystal: 36 atoms, lattice volume = 655.758 Å³
Starting moments: Σ|m| = 36 μB on 36 of 36 sites
SCF iter   1: F=-117976.721995 eV  dr2=7.48e1  M=0.444 μB ∫|m|=5.165 μB
SCF iter   2: F=-118006.757880 eV  dr2=2.37e1  M=0.222 μB ∫|m|=3.725 μB
SCF iter  10: F=-118018.604141 eV  dr2=2.86e-3  M=0.000 μB ∫|m|=0.070 μB
SCF iter  19: F=-118018.605201 eV  dr2=6.53e-10  M=0.000 μB ∫|m|=0.000 μB
SCF converged after 19 iterations
Magnetization: 0.0000 μB (156.0000 up, 156.0000 down)
Absolute magnetization: 0.0000 μB (∫|ρ↑−ρ↓|, with the PAW one-centre terms)
E sigma→0 (E₀):  -118018.605201 eV

Our DFT code, spin-polarised r²SCAN, polymorph S6, seeded moments: opposed 1 (some lines and columns)
Crystal: 36 atoms, lattice volume = 655.758 Å³
Starting moments: Σ|m| = 36 μB on 36 of 36 sites
SCF iter   1: F=-117974.636170 eV  dr2=7.60e1  M=-0.035 μB ∫|m|=7.217 μB
SCF iter   2: F=-118008.721836 eV  dr2=1.98e1  M=-0.000 μB ∫|m|=5.398 μB
SCF iter  11: F=-118018.605042 eV  dr2=6.24e-5  M=0.000 μB ∫|m|=0.036 μB
SCF iter  20: F=-118018.605201 eV  dr2=2.00e-11  M=0.000 μB ∫|m|=0.000 μB
SCF converged after 20 iterations
Magnetization: 0.0000 μB (156.0000 up, 156.0000 down)
Absolute magnetization: 0.0000 μB (∫|ρ↑−ρ↓|, with the PAW one-centre terms)
E sigma→0 (E₀):  -118018.605201 eV

Our DFT code, spin-polarised r²SCAN, polymorph S6, seeded moments: opposed 2 (some lines and columns)
Crystal: 36 atoms, lattice volume = 655.758 Å³
Starting moments: Σ|m| = 36 μB on 36 of 36 sites
SCF iter   1: F=-117974.079926 eV  dr2=7.64e1  M=0.036 μB ∫|m|=7.234 μB
SCF iter   2: F=-118008.801425 eV  dr2=1.97e1  M=0.000 μB ∫|m|=5.423 μB
SCF iter  11: F=-118018.604888 eV  dr2=1.15e-4  M=0.000 μB ∫|m|=0.075 μB
SCF iter  20: F=-118018.605201 eV  dr2=2.28e-11  M=0.000 μB ∫|m|=0.000 μB
SCF converged after 20 iterations
Magnetization: 0.0000 μB (156.0000 up, 156.0000 down)
Absolute magnetization: 0.0000 μB (∫|ρ↑−ρ↓|, with the PAW one-centre terms)
E sigma→0 (E₀):  -118018.605201 eV

Our DFT code, spin-polarised r²SCAN, polymorph S7, seeded moments: parallel (some lines and columns)
Crystal: 54 atoms, lattice volume = 979.429 Å³
Starting moments: Σ|m| = 54 μB on 54 of 54 sites
SCF iter   1: F=-176966.020364 eV  dr2=1.11e2  M=0.447 μB ∫|m|=7.729 μB
SCF iter   2: F=-177010.010502 eV  dr2=3.48e1  M=0.424 μB ∫|m|=5.563 μB
SCF iter  10: F=-177027.877563 eV  dr2=1.53e-3  M=0.000 μB ∫|m|=0.099 μB
SCF iter  19: F=-177027.877636 eV  dr2=4.17e-10  M=0.000 μB ∫|m|=0.000 μB
SCF converged after 19 iterations
Magnetization: 0.0000 μB (234.0000 up, 234.0000 down)
Absolute magnetization: 0.0000 μB (∫|ρ↑−ρ↓|, with the PAW one-centre terms)
E sigma→0 (E₀):  -177027.877636 eV

Our DFT code, spin-polarised r²SCAN, polymorph S7, seeded moments: opposed 1 (some lines and columns)
Crystal: 54 atoms, lattice volume = 979.429 Å³
Starting moments: Σ|m| = 54 μB on 54 of 54 sites
SCF iter   1: F=-176962.920685 eV  dr2=1.12e2  M=0.208 μB ∫|m|=10.770 μB
SCF iter   2: F=-177010.156747 eV  dr2=3.36e1  M=0.058 μB ∫|m|=8.099 μB
SCF iter  11: F=-177027.877003 eV  dr2=7.26e-4  M=0.000 μB ∫|m|=0.073 μB
SCF iter  20: F=-177027.877636 eV  dr2=6.75e-10  M=0.000 μB ∫|m|=0.000 μB
SCF converged after 20 iterations
Magnetization: 0.0000 μB (234.0000 up, 234.0000 down)
Absolute magnetization: 0.0000 μB (∫|ρ↑−ρ↓|, with the PAW one-centre terms)
E sigma→0 (E₀):  -177027.877636 eV

Our DFT code, spin-polarised r²SCAN, polymorph S7, seeded moments: opposed 2 (some lines and columns)
Crystal: 54 atoms, lattice volume = 979.429 Å³
Starting moments: Σ|m| = 54 μB on 54 of 54 sites
SCF iter   1: F=-176961.119145 eV  dr2=1.14e2  M=0.212 μB ∫|m|=10.003 μB
SCF iter   2: F=-177013.390989 eV  dr2=2.93e1  M=0.000 μB ∫|m|=7.362 μB
SCF iter  11: F=-177027.877389 eV  dr2=5.74e-5  M=0.000 μB ∫|m|=0.079 μB
SCF iter  20: F=-177027.877636 eV  dr2=5.23e-11  M=0.000 μB ∫|m|=0.000 μB
SCF converged after 20 iterations
Magnetization: 0.0000 μB (234.0000 up, 234.0000 down)
Absolute magnetization: 0.0000 μB (∫|ρ↑−ρ↓|, with the PAW one-centre terms)
E sigma→0 (E₀):  -177027.877636 eV

Our DFT code, spin-polarised r²SCAN, polymorph S79, seeded moments: parallel (some lines and columns)
Crystal: 18 atoms, lattice volume = 338.203 Å³
Starting moments: Σ|m| = 18 μB on 18 of 18 sites
SCF iter   1: F=-58946.354585 eV  dr2=8.62e1  M=3.500 μB ∫|m|=4.526 μB
SCF iter   2: F=-58992.615045 eV  dr2=2.77e1  M=0.678 μB ∫|m|=2.174 μB
SCF iter  10: F=-59009.104519 eV  dr2=2.67e-4  M=0.000 μB ∫|m|=0.080 μB
SCF iter  18: F=-59009.105015 eV  dr2=9.20e-11  M=0.000 μB ∫|m|=0.000 μB
SCF converged after 18 iterations
Magnetization: 0.0000 μB (78.0000 up, 78.0000 down)
Absolute magnetization: 0.0000 μB (∫|ρ↑−ρ↓|, with the PAW one-centre terms)
E sigma→0 (E₀):  -59009.105015 eV

Our DFT code, spin-polarised r²SCAN, polymorph S79, seeded moments: opposed 1 (some lines and columns)
Crystal: 18 atoms, lattice volume = 338.203 Å³
Starting moments: Σ|m| = 18 μB on 18 of 18 sites
SCF iter   1: F=-58954.132903 eV  dr2=7.79e1  M=-1.000 μB ∫|m|=4.232 μB
SCF iter   2: F=-59001.750548 eV  dr2=1.40e1  M=0.000 μB ∫|m|=2.734 μB
SCF iter  11: F=-59009.104898 eV  dr2=2.71e-5  M=0.000 μB ∫|m|=0.025 μB
SCF iter  20: F=-59009.105015 eV  dr2=3.24e-12  M=0.000 μB ∫|m|=0.000 μB
SCF converged after 20 iterations
Magnetization: 0.0000 μB (78.0000 up, 78.0000 down)
Absolute magnetization: 0.0000 μB (∫|ρ↑−ρ↓|, with the PAW one-centre terms)
E sigma→0 (E₀):  -59009.105015 eV

Our DFT code, spin-polarised r²SCAN, polymorph S79, seeded moments: opposed 2 (some lines and columns)
Crystal: 18 atoms, lattice volume = 338.203 Å³
Starting moments: Σ|m| = 18 μB on 18 of 18 sites
SCF iter   1: F=-58956.241031 eV  dr2=7.57e1  M=0.309 μB ∫|m|=4.319 μB
SCF iter   2: F=-58991.777093 eV  dr2=2.84e1  M=0.282 μB ∫|m|=2.893 μB
SCF iter  11: F=-59009.103586 eV  dr2=1.65e-3  M=0.000 μB ∫|m|=0.103 μB
SCF iter  21: F=-59009.105015 eV  dr2=1.13e-10  M=0.000 μB ∫|m|=0.000 μB
SCF converged after 21 iterations
Magnetization: 0.0000 μB (78.0000 up, 78.0000 down)
Absolute magnetization: 0.0000 μB (∫|ρ↑−ρ↓|, with the PAW one-centre terms)
E sigma→0 (E₀):  -59009.105015 eV

Our DFT code, spin-polarised r²SCAN, polymorph S8, seeded moments: parallel (some lines and columns)
Crystal: 36 atoms, lattice volume = 655.455 Å³
Starting moments: Σ|m| = 36 μB on 36 of 36 sites
SCF iter   1: F=-117976.555740 eV  dr2=7.49e1  M=0.444 μB ∫|m|=5.156 μB
SCF iter   2: F=-118009.430037 eV  dr2=1.98e1  M=0.000 μB ∫|m|=3.745 μB
SCF iter  10: F=-118018.577339 eV  dr2=4.75e-5  M=0.000 μB ∫|m|=0.074 μB
SCF iter  18: F=-118018.577545 eV  dr2=4.85e-11  M=0.000 μB ∫|m|=0.000 μB
SCF converged after 18 iterations
Magnetization: 0.0000 μB (156.0000 up, 156.0000 down)
Absolute magnetization: 0.0000 μB (∫|ρ↑−ρ↓|, with the PAW one-centre terms)
E sigma→0 (E₀):  -118018.577545 eV

Our DFT code, spin-polarised r²SCAN, polymorph S8, seeded moments: opposed 1 (some lines and columns)
Crystal: 36 atoms, lattice volume = 655.455 Å³
Starting moments: Σ|m| = 36 μB on 36 of 36 sites
SCF iter   1: F=-117974.622570 eV  dr2=7.60e1  M=-0.026 μB ∫|m|=7.144 μB
SCF iter   2: F=-118008.716611 eV  dr2=1.98e1  M=-0.000 μB ∫|m|=5.360 μB
SCF iter  11: F=-118018.577385 eV  dr2=5.94e-5  M=0.000 μB ∫|m|=0.036 μB
SCF iter  20: F=-118018.577545 eV  dr2=1.97e-11  M=0.000 μB ∫|m|=0.000 μB
SCF converged after 20 iterations
Magnetization: 0.0000 μB (156.0000 up, 156.0000 down)
Absolute magnetization: 0.0000 μB (∫|ρ↑−ρ↓|, with the PAW one-centre terms)
E sigma→0 (E₀):  -118018.577545 eV

Our DFT code, spin-polarised r²SCAN, polymorph S8, seeded moments: opposed 2 (some lines and columns)
Crystal: 36 atoms, lattice volume = 655.455 Å³
Starting moments: Σ|m| = 36 μB on 36 of 36 sites
SCF iter   1: F=-117974.588296 eV  dr2=7.61e1  M=0.178 μB ∫|m|=6.878 μB
SCF iter   2: F=-118008.809423 eV  dr2=1.98e1  M=0.000 μB ∫|m|=5.087 μB
SCF iter  11: F=-118018.577335 eV  dr2=5.89e-5  M=0.000 μB ∫|m|=0.056 μB
SCF iter  20: F=-118018.577545 eV  dr2=2.35e-11  M=0.000 μB ∫|m|=0.000 μB
SCF converged after 20 iterations
Magnetization: 0.0000 μB (156.0000 up, 156.0000 down)
Absolute magnetization: 0.0000 μB (∫|ρ↑−ρ↓|, with the PAW one-centre terms)
E sigma→0 (E₀):  -118018.577545 eV

Our DFT code, spin-polarised r²SCAN, polymorph S95, seeded moments: parallel (some lines and columns)
Crystal: 36 atoms, lattice volume = 679.105 Å³
Starting moments: Σ|m| = 36 μB on 36 of 36 sites
SCF iter   1: F=-117970.138053 eV  dr2=8.36e1  M=1.499 μB ∫|m|=5.459 μB
SCF iter   2: F=-118003.289967 eV  dr2=3.02e1  M=0.031 μB ∫|m|=3.823 μB
SCF iter  10: F=-118018.216663 eV  dr2=2.79e-5  M=0.000 μB ∫|m|=0.127 μB
SCF iter  18: F=-118018.217224 eV  dr2=2.81e-11  M=0.000 μB ∫|m|=0.000 μB
SCF converged after 18 iterations
Magnetization: 0.0000 μB (156.0000 up, 156.0000 down)
Absolute magnetization: 0.0000 μB (∫|ρ↑−ρ↓|, with the PAW one-centre terms)
E sigma→0 (E₀):  -118018.217224 eV

Our DFT code, spin-polarised r²SCAN, polymorph S95, seeded moments: opposed 1 (some lines and columns)
Crystal: 36 atoms, lattice volume = 679.105 Å³
Starting moments: Σ|m| = 36 μB on 36 of 36 sites
SCF iter   1: F=-117971.307146 eV  dr2=8.19e1  M=-0.303 μB ∫|m|=7.155 μB
SCF iter   2: F=-118003.522262 eV  dr2=2.85e1  M=0.000 μB ∫|m|=5.425 μB
SCF iter  11: F=-118018.216789 eV  dr2=1.21e-4  M=0.000 μB ∫|m|=0.078 μB
SCF iter  20: F=-118018.217224 eV  dr2=6.59e-12  M=0.000 μB ∫|m|=0.000 μB
SCF converged after 20 iterations
Magnetization: 0.0000 μB (156.0000 up, 156.0000 down)
Absolute magnetization: 0.0000 μB (∫|ρ↑−ρ↓|, with the PAW one-centre terms)
E sigma→0 (E₀):  -118018.217224 eV

Our DFT code, spin-polarised r²SCAN, polymorph S95, seeded moments: opposed 2 (some lines and columns)
Crystal: 36 atoms, lattice volume = 679.105 Å³
Starting moments: Σ|m| = 36 μB on 36 of 36 sites
SCF iter   1: F=-117970.310321 eV  dr2=8.29e1  M=0.418 μB ∫|m|=6.879 μB
SCF iter   2: F=-118006.584378 eV  dr2=2.31e1  M=0.000 μB ∫|m|=5.047 μB
SCF iter  11: F=-118018.216903 eV  dr2=1.23e-4  M=0.000 μB ∫|m|=0.065 μB
SCF iter  20: F=-118018.217224 eV  dr2=9.19e-12  M=0.000 μB ∫|m|=0.000 μB
SCF converged after 20 iterations
Magnetization: 0.0000 μB (156.0000 up, 156.0000 down)
Absolute magnetization: 0.0000 μB (∫|ρ↑−ρ↓|, with the PAW one-centre terms)
E sigma→0 (E₀):  -118018.217224 eV
